# Local structure and the atoms' vibrations: SrVPo3, polymorph S11

The nominal charges in SrVPo3 are Sr +2, V +4 and Po -2.

Local structure and the atoms' vibrations of polymorph S11: near contacts, from PET-MAD's harmonic phonons
| Pair | Contacts in the primitive cell | Mean length (Å) | Static variance (Å²) | Thermal σ² at 20 K (Å²) | At 300 K | Range of lengths (Å) | Range of σ² at 300 K |
| --- | --- | --- | --- | --- | --- | --- | --- |
| V–V | 6 | 2.267 | 0.0096 | 0.0025 | 0.0059 | 2.192 to 2.470 | 0.0034 to 0.0105 |
| Sr–V | 24 | 4.255 | 0.0215 | 0.0046 | 0.0253 | 4.031 to 4.641 | 0.0185 to 0.0390 |
| V–Po | 50 | 2.752 | 0.0042 | 0.0022 | 0.0068 | 2.606 to 2.942 | 0.0039 to 0.0139 |
| Sr–Po from 3.37 Å | 107 | 3.548 | 0.0073 | 0.0034 | 0.0190 | 3.367 to 3.803 | 0.0119 to 0.0412 |
| Sr–Po from 4.20 Å | 1 | 4.195 | 0.0000 | 0.0055 | 0.0465 | 4.195 to 4.195 | 0.0465 to 0.0465 |

The atoms' vibrations in S11, where β is the reduced partition function ratio for a nominal isotope one unit heavier than the element's mean mass
| Element | Kinetic energy at 300 K (meV) | Mean force constant (N/m) | 1000 ln β per mass unit at 300 K | At 600 K |
| --- | --- | --- | --- | --- |
| V | 42.44 | 152 | 2.72 | 0.70 |
| Sr | 39.41 | 44 | 0.27 | 0.07 |
| Po | 39.21 | 72 | not calculated | not calculated |

Limits and warnings
The motion is harmonic, so the peaks are symmetric. These values have no error bar of their own.
For these phonons DFT's structure of S11 was relaxed afresh in PET-MAD, which changed it by −0.5% in volume and up to 0.82 Å in an atom's place. The phonons are those of the result, which can differ from the search's structure too.
The potential has no spins, so magnetic order, its heat capacity and its coupling to the lattice are left out.
In S11 41% of the rms force at 600 K isn't harmonic, so its values at that temperature and above are rough.
No separate long-range electric term is added to the phonons, so the splitting of longitudinal from transverse optical modes is missing at Γ and rough near it.
The list of V–V contacts stops at a gap after 2.470 Å. The next, at 2.653 Å, is still a close one, so the count doesn't give the coordination number.
No neutron scattering length is tabulated for Po in pymatgen, so no G(r) is given for neutrons.

Potential
The potential here is PET-MAD (pet-mad-s v1.6.0), an open one that learned r²SCAN and covers these elements. It has no spin–orbit coupling, and no bar covers that. Po is given a mass of 208.98, and the heat and damage of radioactive decay are left out.

Wall time and hardware
The phonons and the pair distributions, in PET-MAD, for S11 (60 atoms in the cell): 423 s on 60 CPU cores, of which the potential used 32.
